# Thermal expansion and heat capacity: K3AgSe2O6, polymorph S699

The nominal charges in K3AgSe2O6 are K +1, Ag +1, Se +4 and O -2.

Thermal expansion and heat capacity of polymorph S699, from harmonic phonons in the learned potential
| At 300 K | Value | Error bar | The bar covers |
| --- | --- | --- | --- |
| Volume expansion, first order (10⁻⁶/K) | 96.7 | ±11.0 | supercell, mesh and strain; the two theories |
| Volume expansion, quasi-harmonic over volume (10⁻⁶/K) | 85.7 | ±11.1 | the two theories; the fit's range |
| Grüneisen parameter, αBV/Cv | 1.17 | ±0.13 | supercell, mesh and strain; the two theories |
| Cp (J/(K mol of atoms)) | 21.45 | ±0.21 | supercell, mesh and strain; the expansion's bar |
| Vibrational entropy (J/(K mol of atoms)) | 30.81 | ±0.16 | supercell, mesh and strain |
| Static bulk modulus (GPa) | 23.6 | ±0.2 | supercell, mesh and strain |
| Bulk modulus, quasi-harmonic over volume (GPa) | 21.6 | ±0.3 | the fit's range |
| Cp (J/(g K)) | 0.537 | ±0.005 | supercell, mesh and strain; the expansion's bar |
| Debye temperature of the hot limit, from the mean square frequency (K) | 704 | not calculated | nothing |

Linear expansion of S699 at 300 K, to first order (10⁻⁶/K)
| Run | Along a | Along b | Along c | Least principal value | Middle | Greatest |
| --- | --- | --- | --- | --- | --- | --- |
| Main | 32.4 | 57.1 | 5.3 | 2.6 | 9.8 | 84.3 |
| Repeated with other settings | 25.9 | 62.4 | 5.9 | 0.7 | 9.3 | 86.0 |

Against temperature
| T (K) | Volume expansion, first order (10⁻⁶/K) | Volume expansion, quasi-harmonic over volume (10⁻⁶/K) | Cp, first order (J/(g K)) | Bulk modulus, quasi-harmonic over volume (GPa) |
| --- | --- | --- | --- | --- |
| 100 | 79.0 | 65.6 | 0.337 | 22.8 |
| 200 | 92.7 | 80.3 | 0.467 | 22.2 |
| 300 | 96.7 | 85.7 | 0.537 | 21.6 |
| 400 | 98.5 | 89.0 | 0.582 | 21.0 |

Sources of the error bar on the first-order volume expansion of S699, added in quadrature
| Source | Arithmetic | Change (10⁻⁶/K) |
| --- | --- | --- |
| supercell, mesh and strain | 96.03 − 96.68 | −0.65 |
| the two theories | 85.65 − 96.68 | −11.03 |

Limits and warnings
No bar covers anharmonicity beyond the quasi-harmonic level or the functional's error.
For these phonons DFT's structure of S699 was relaxed afresh in the learned potential, which changed it by 1.5% in volume and up to 1.09 Å in an atom's place. The phonons are those of the result, which can differ from the search's structure too.
In the learned potential S699 doesn't keep DFT's structure (P2/m). Relaxed and then shaken, it falls by a further 7.5 meV per atom to a distorted one (P1), and its phonons are those of that structure.
With the force constants interpolated between the supercell's own wave vectors, S699 has imaginary modes down to 0.48i THz, which are left out of any sum that meets them. At q = (−2/7, 0, −1/7) in the conventional cell's reciprocal axes, interpolation gives 0.48i THz, and a supercell that holds that wave vector gives 0.53 THz. So that mode is an artefact of the interpolation. False softness tends to overstate the atoms' thermal motion, and makes other values that hang on the lowest modes less sure.
In S699 46% of the rms force at 300 K isn't harmonic, so its values at that temperature and above are rough.
No separate long-range electric term is added to the phonons, so the splitting of longitudinal from transverse optical modes is missing at Γ and rough near it.
Values above room temperature assume that the phase survives.

Wall time and hardware
The relaxation and the phonons at rest, under strain and at each volume, with their tests, in the learned potential, for S699 (24 atoms in the cell): 15 s on one H100 and 20 CPU cores, both shared with up to five other calculations.
